# Band alignment by G₀W₀ for S15: KAsPo3

Its self-consistent runs, the preliminary ones and those for corrections included. Energies and band edges depend on the cutoff and k-points, and different programs and functionals share no zero. A gap that is reported also takes in k-points off these meshes. More runs aren't shown, and the results use them
| Program | Functional | Cutoff (eV) | Cell | Å³/atom | k-points | Energy (eV) | Band edges on its mesh (eV) | Pressure (GPa) | Largest force (eV/Å) |
| --- | --- | --- | --- | --- | --- | --- | --- | --- | --- |
| Our DFT code | r2scan+rvv10 | 500 | K2As2Po6 | 38.132 | 19 | −114224.56378 |  | 0.006 | 0.0970 |
| Our DFT code | r2scan+rvv10 | 500 | K2As2Po6 | 38.132 | 61 | −114224.58753 |  | −0.024 | 0.0173 |
| Our DFT code | r2scan+rvv10 | 500 | K2As2Po6 | 38.132 | 31 | −114224.59204 |  |  |  |
| Our DFT code | r2scan+rvv10 | 500 | K6Po18As6 | 63.461 | 11 | −342671.78947 |  | −0.170 | 0.4842 |
| Our DFT code | r2scan+rvv10 | 500 | K2As2Po6 | 38.132 | 51 | −114224.60214 | 7.4109 7.9497 | −0.041 | 0.0731 |
| Our DFT code | r2scan+rvv10 | 500 | K6Po18As6 | 63.461 | 32 | −342671.79707 |  | −0.159 | 0.4675 |
| Our DFT code | r2scan+rvv10 | 500 | K2As2Po6 | 38.132 | 316 | −114224.59098 |  | −0.028 | 0.0389 |
| Our DFT code | r2scan+rvv10 | 500 | Po24As8K8 | 64.041 | 10 | −456895.81295 |  | −0.163 | 0.4688 |
| Our DFT code | r2scan+rvv10 | 500 | K2As2Po6 | 38.132 | 58 | −114224.59097 | 7.4163 7.8181 | −0.028 | 0.0428 |
| Our DFT code | r2scan+rvv10 | 500 | Po24As8K8 | 64.041 | 25 | −456895.81917 |  | −0.159 | 0.4454 |
| Our DFT code | r2scan+rvv10 | 500 | K2As2Po6 | 38.132 | 295 | −114224.59008 |  | −0.027 | 0.0415 |
| Our DFT code | r2scan+rvv10 | 500 | K8Po24As8 | 62.703 | 10 | −456893.99500 |  | −0.301 | 1.2300 |
| Our DFT code | r2scan+rvv10 | 500 | K2As2Po6 | 38.132 | 52 | −114224.58641 |  | −0.024 | 0.0217 |
| Our DFT code | r2scan+rvv10 | 500 | K8Po24As8 | 62.703 | 25 | −456894.01215 |  | −0.297 | 1.1850 |
| Our DFT code | r2scan+rvv10 | 500 | K2As2Po6 | 38.132 | 295 | −114224.59007 |  | −0.027 | 0.0419 |
| Our DFT code | r2scan+rvv10 | 500 | K6Po18As6 | 70.894 | 5 | −342671.35264 | 2.4702 2.9477 | −0.166 | 0.4045 |
| Our DFT code | r2scan+rvv10 | 500 | K6Po18As6 | 70.894 | 10 | −342671.25960 |  | −0.162 | 0.4108 |
| Our DFT code | r2scan+rvv10 | 500 | K8Po24As8 | 65.368 | 7 | −456894.62401 |  | −0.268 | 0.8707 |
| Our DFT code | r2scan+rvv10 | 500 | K2As2Po6 | 38.132 | 43 | −114224.60469 | 7.3988 7.8124 | −0.043 | 0.0495 |
| Our DFT code | r2scan+rvv10 | 500 | K8Po24As8 | 65.368 | 22 | −456894.60024 |  | −0.256 | 0.8726 |
| Our DFT code | r2scan+rvv10 | 500 | K2As2Po6 | 38.132 | 274 | −114224.59001 |  | −0.027 | 0.0391 |
| Our DFT code | r2scan+rvv10 | 500 | K6Po18As6 | 74.447 | 5 | −342670.74413 |  | −0.157 | 0.6212 |
| Our DFT code | r2scan+rvv10 | 500 | K6Po18As6 | 74.447 | 7 | −342670.75430 |  | −0.158 | 0.6186 |
| Our DFT code | r2scan+rvv10 | 500 | K8Po24As8 | 62.703 | 5 | −456896.08174 | 3.2825 3.7634 | −0.131 | 0.2056 |
| Our DFT code | r2scan+rvv10 | 500 | K8Po24As8 | 62.703 | 10 | −456895.97903 |  | −0.128 | 0.2089 |
| Our DFT code | r2scan+rvv10 | 500 | K8Po24As8 | 65.368 | 5 | −456895.38836 |  | −0.176 | 0.6110 |
| Our DFT code | r2scan+rvv10 | 500 | K8Po24As8 | 65.368 | 11 | −456895.45771 |  | −0.220 | 0.2220 |
| Our DFT code | r2scan+rvv10 | 500 | K8Po24As8 | 65.368 | 22 | −456895.46214 |  | −0.221 | 0.2191 |
| Our DFT code | r2scan+rvv10 | 500 | K2As2Po6 | 38.132 | 31 | −114224.60570 | 7.3230 7.9502 | −0.036 | 0.0668 |
| VASP | r2scan+rvv10 | 600 | K2As2Po6 | 38.132 | 31 | −400.90470 |  | 0.004 | 0.0342 |
